# The study of a defect in HSE06 for F1-1: Sr3Sn2Mo7O28

Its self-consistent runs, the preliminary ones and those for corrections included. Energies and band edges depend on the cutoff and k-points, and different programs and functionals share no zero. A gap that is reported also takes in k-points off these meshes
| Program | Functional | Cutoff (eV) | Cell | Å³/atom | k-points | Energy (eV) | Band edges on its mesh (eV) | Pressure (GPa) | Largest force (eV/Å) |
| --- | --- | --- | --- | --- | --- | --- | --- | --- | --- |
| Our DFT code | r2scan+rvv10 | 500 | Sr3Sn2Mo7O28 | 12.855 | 10 | −73428.58085 | 7.2379 10.0629 | −0.285 | 0.0886 |
| Our DFT code | r2scan+rvv10 | 500 | Sr3Sn2Mo7O28 | 12.842 | 10 | −73428.58209 | 7.2512 10.0907 | −0.004 | 0.0036 |
| Our DFT code | r2scan+rvv10 | 500 | Sr3Sn2Mo7O28 | 12.842 | 42 | −73428.58217 | 7.2512 10.0712 | −0.003 | 0.0045 |
| Our DFT code | r2scan (the frozen core as stored) | 500 | Sr3Sn2Mo7O28 | 12.842 | 10 | −73455.03055 | 7.2638 10.1076 | 1.210 | 0.0681 |
| Our DFT code | r2scan (the frozen core as stored) | 500 | Sr3Sn2Mo7O28 | 12.842 | 42 | −73455.03064 | 7.2638 10.0881 | 1.211 | 0.0681 |
| Our DFT code | r2scan (the frozen core as stored) | 500 | Sr3Sn2Mo7O28 | 12.842 | 42 | −73455.03064 | 7.2638 10.0881 |  |  |
| Our DFT code | hse06 (the frozen core as stored) | 500 | Sr3Sn2Mo7O28 | 12.842 | 7 | −73296.84646 | 6.5123 10.3966 |  |  |
| Our DFT code | r2scan (the frozen core as stored) | 500 | Sr3Sn2Mo7O28 | 12.842 | 23 | −73455.03065 | 7.2626 10.0985 | 1.210 | 0.0681 |
| VASP | r2scan | 420 | Sr3Sn2Mo7O28 | 12.842 | 23 | −537.41322 |  | −1.672 | 0.2172 |
| VASP | r2scan+rvv10 | 420 | Sr3Sn2Mo7O28 | 12.842 | 23 | −529.18267 |  | −2.840 | 0.1520 |
| Our DFT code | r2scan | 500 | Sr3Sn2Mo7O28 | 12.842 | 10 | −73455.02423 | 7.2663 10.1107 | 1.254 | 0.0600 |
| Our DFT code | r2scan | 500 | Sr3Sn2Mo7O28 | 12.842 | 42 | −73455.02431 | 7.2663 10.0912 | 1.254 | 0.0599 |
| Our DFT code | r2scan | 500 | Sr3Sn2Mo7O28 | 12.842 | 10 | −73455.02423 | 7.2663 10.1107 |  |  |
| Our DFT code | r2scan | 500 | Sr3Sn2Mo7O28 | 12.842 | 22 | −73455.02429 | 7.2663 10.0821 |  |  |

Its other runs
| Program | Run | Functional | Cutoff or basis | Atoms | k-mesh | Charge | Energy (eV) | Levels round the gap (eV) |
| --- | --- | --- | --- | --- | --- | --- | --- | --- |
| VASP | supercell | pbesol | 300 eV | 80 | one point |  | −656.80389 | 2.885 2.994 5.476 5.528 |
| VASP | supercell | pbesol | 300 eV | 80 | one point | +2 | −674.57672 | 2.827 2.968 4.895 5.105 |
| VASP | supercell | pbesol | 300 eV | 80 | one point | +2 | −674.44050 | 2.783 2.862 4.991 5.081 |
| VASP | supercell | pbesol | 300 eV | 80 | one point |  | −664.57184 | 2.978 5.126 5.303 5.411 |
| VASP | supercell | pbesol | 300 eV | 80 | one point |  | −664.56887 | 2.978 5.131 5.300 5.412 |
| VASP | supercell | pbesol | 300 eV | 80 | one point |  | −664.56707 | 2.980 5.134 5.303 5.413 |
| VASP | supercell | pbesol | 300 eV | 80 | one point |  | −664.56323 | 2.972 5.124 5.310 5.412 |
| VASP | supercell | pbesol | 300 eV | 80 | one point |  | −664.57103 | 2.976 5.124 5.306 5.409 |
| VASP | supercell | pbesol | 300 eV | 80 | one point |  | −664.66513 | 4.865 5.012 5.286 5.488; 2.863 2.976 5.331 5.452 |
| VASP | supercell | pbesol | 300 eV | 80 | one point | -2 | −654.45820 | 4.494 5.026 5.409 5.500 |
| VASP | supercell | pbesol | 300 eV | 80 | one point | -2 | −654.45560 | 4.507 5.030 5.404 5.493 |
| VASP | supercell | pbesol | 300 eV | 80 | one point | -2 | −654.45914 | 4.504 5.029 5.406 5.494 |
| VASP | supercell | pbesol | 300 eV | 80 | one point | -2 | −654.45994 | 4.513 5.033 5.403 5.490 |
| VASP | supercell | pbesol | 300 eV | 80 | one point | -2 | −654.45252 | 4.497 5.013 5.408 5.498 |
| VASP | supercell | pbesol | 300 eV | 80 | one point | -1 | −659.36965 | 5.068 5.117 5.368 5.506; 3.002 5.260 5.428 5.488 |
| VASP | supercell | pbesol | 300 eV | 80 | one point | -1 | −659.55800 | 4.427 4.847 5.315 5.394; 3.030 4.541 5.153 5.380 |
| VASP | supercell | pbesol | 300 eV | 80 | one point | -1 | −659.36610 | 5.055 5.086 5.346 5.504; 3.004 5.251 5.419 5.473 |
| VASP | supercell | pbesol | 300 eV | 80 | one point | -1 | −659.42707 | 5.031 5.223 5.491 5.511; 2.907 3.022 5.412 5.516 |
| VASP | supercell | pbesol | 300 eV | 80 | one point | +1 | −669.75673 | 2.955 4.777 5.190 5.342; 2.828 2.962 5.210 5.326 |
| VASP | supercell | pbesol | 300 eV | 80 | one point | +1 | −669.75488 | 2.956 4.784 5.187 5.336; 2.829 2.962 5.208 5.323 |
| VASP | supercell | r2scan+rvv10 | 420 eV | 80 | one point |  | −1058.39534 | 2.557 2.663 5.597 5.611 |
| VASP | supercell | r2scan+rvv10 | 420 eV | 80 | one point | +2 | −1069.78243 | 2.436 2.597 4.840 5.032 |
| VASP | supercell | r2scan+rvv10 | 420 eV | 80 | one point |  | −1060.32663 | 4.525 4.641 5.252 5.511; 2.482 2.588 5.455 5.517 |
| VASP | supercell | r2scan+rvv10 | 420 eV | 80 | one point | -2 | −1049.87376 | 4.263 4.929 5.400 5.512 |
| VASP | supercell | r2scan+rvv10 | 420 eV | 80 | one point | -1 | −1054.99862 | 4.162 4.573 5.288 5.369; 2.643 4.365 5.229 5.364 |
| VASP | supercell | r2scan+rvv10 | 420 eV | 80 | one point | +1 | −1065.20758 | 2.578 4.353 5.122 5.311; 2.443 2.583 5.245 5.383 |
| VASP | supercell | pbesol | 300 eV | 80 | one point |  | −656.80268 | 2.881 2.992 5.472 5.525 |
| VASP | supercell | hse06 | 420 eV | 80 | one point | +2 | −789.04853 | 1.712 1.872 5.078 5.289 |
| VASP | supercell | hse06 | 420 eV | 80 | one point |  | −770.91737 | 1.802 1.910 5.888 5.910 |
| VASP | supercell | hse06 | 420 eV | 80 | one point | +1 | −784.62107 | 1.845 3.580 5.457 5.634; 1.712 1.853 5.546 5.707 |
| VASP | supercell | hse06 | 420 eV | 80 | one point |  | −779.69996 | 3.958 4.150 5.649 5.793; 1.740 1.859 5.749 5.816 |
| VASP | supercell | hse06 | 420 eV | 80 | one point | -1 | −774.24211 | 3.535 3.954 5.604 5.679; 1.923 3.879 5.519 5.596 |
| VASP | supercell | hse06 | 420 eV | 80 | one point | -2 | −768.92772 | 3.857 4.681 5.637 5.823 |
